# Phonons of S2 in DFT: Mg2SbP3O12

Calculated with VASP (r²SCAN+rVV10) and phonopy.

## The displacements

| Run | Atom | Displacement (Å) | Energy above the undisplaced cell (meV) | Restoring force over displacement (eV/Å²) | Electronic steps |
| --- | --- | --- | --- | --- | --- |
| 1 | O 1 | 0.0101 −0.0172 −0.0000 | 2.12 | 11.975 | 11 |
| 2 | O 1 | 0.0101 0.0172 0.0000 | 7.20 | 35.762 | 10 |
| 3 | O 1 | 0.0000 0.0025 0.0198 | 3.19 | 14.456 | 11 |
| 4 | O 3 | 0.0101 −0.0172 −0.0000 | 1.81 | 9.098 | 12 |
| 5 | O 3 | 0.0101 0.0172 0.0000 | 1.32 | 6.544 | 12 |
| 6 | O 3 | 0.0000 0.0025 0.0198 | 13.03 | 64.991 | 12 |
| 7 | O 5 | 0.0101 −0.0172 −0.0000 | 4.33 | 21.813 | 10 |
| 8 | O 5 | 0.0101 0.0172 0.0000 | 6.45 | 30.801 | 13 |
| 9 | O 5 | 0.0000 0.0025 0.0198 | 3.43 | 16.763 | 14 |
| 10 | O 7 | 0.0101 −0.0172 −0.0000 | 2.74 | 12.316 | 12 |
| 11 | O 7 | 0.0101 0.0172 0.0000 | 7.45 | 37.561 | 13 |
| 12 | O 7 | 0.0000 0.0025 0.0198 | 2.80 | 15.189 | 13 |
| 13 | O 9 | 0.0101 −0.0172 −0.0000 | 1.38 | 6.351 | 13 |
| 14 | O 9 | 0.0101 0.0172 0.0000 | 1.79 | 8.893 | 12 |
| 15 | O 9 | 0.0000 0.0025 0.0198 | 11.93 | 59.497 | 10 |
| 16 | O 11 | 0.0101 −0.0172 −0.0000 | 6.20 | 30.920 | 12 |
| 17 | O 11 | 0.0101 0.0172 0.0000 | 2.01 | 10.835 | 13 |
| 18 | O 11 | 0.0000 0.0025 0.0198 | 3.83 | 19.804 | 14 |
| 19 | O 13 | 0.0101 −0.0172 −0.0000 | 4.64 | 22.385 | 11 |
| 20 | O 13 | 0.0101 0.0172 0.0000 | 6.44 | 33.686 | 14 |
| 21 | O 13 | 0.0000 0.0025 0.0198 | 5.25 | 26.113 | 12 |
| 22 | O 15 | 0.0101 −0.0172 −0.0000 | 5.23 | 24.825 | 11 |
| 23 | O 15 | 0.0101 0.0172 0.0000 | 2.59 | 13.724 | 10 |
| 24 | O 15 | 0.0000 0.0025 0.0198 | 3.20 | 15.336 | 11 |
| 25 | O 17 | 0.0101 −0.0172 −0.0000 | 5.74 | 28.431 | 13 |
| 26 | O 17 | 0.0101 0.0172 0.0000 | 2.69 | 11.759 | 11 |
| 27 | O 17 | 0.0000 0.0025 0.0198 | 2.46 | 12.790 | 12 |
| 28 | O 19 | 0.0101 −0.0172 −0.0000 | 5.73 | 29.783 | 10 |
| 29 | O 19 | 0.0101 0.0172 0.0000 | 2.49 | 11.137 | 14 |
| 30 | O 19 | 0.0000 0.0025 0.0198 | 3.82 | 17.863 | 13 |
| 31 | O 21 | 0.0101 −0.0172 −0.0000 | 8.19 | 40.623 | 13 |
| 32 | O 21 | 0.0101 0.0172 0.0000 | 5.09 | 27.431 | 12 |
| 33 | O 21 | 0.0000 0.0025 0.0198 | 3.62 | 17.682 | 13 |
| 34 | O 23 | 0.0101 −0.0172 −0.0000 | 7.57 | 37.755 | 13 |
| 35 | O 23 | 0.0101 0.0172 0.0000 | 5.74 | 27.028 | 13 |
| 36 | O 23 | 0.0000 0.0025 0.0198 | 3.27 | 17.052 | 11 |
| 37 | O 25 | 0.0101 −0.0172 −0.0000 | 2.25 | 12.937 | 13 |
| 38 | O 25 | 0.0101 0.0172 0.0000 | 7.26 | 36.194 | 13 |
| 39 | O 25 | 0.0000 0.0025 0.0198 | 2.33 | 12.599 | 13 |
| 40 | O 27 | 0.0101 −0.0172 −0.0000 | 1.65 | 9.604 | 12 |
| 41 | O 27 | 0.0101 0.0172 0.0000 | 1.11 | 6.445 | 12 |
| 42 | O 27 | 0.0000 0.0025 0.0198 | 12.17 | 62.887 | 12 |
| 43 | O 29 | 0.0101 −0.0172 −0.0000 | 2.52 | 11.204 | 13 |
| 44 | O 29 | 0.0101 0.0172 0.0000 | 5.75 | 29.891 | 13 |
| 45 | O 29 | 0.0000 0.0025 0.0198 | 3.53 | 18.228 | 13 |
| 46 | O 31 | 0.0101 −0.0172 −0.0000 | 3.04 | 13.047 | 12 |
| 47 | O 31 | 0.0101 0.0172 0.0000 | 8.09 | 40.832 | 12 |
| 48 | O 31 | 0.0000 0.0025 0.0198 | 2.58 | 12.478 | 13 |
| 49 | O 33 | 0.0101 −0.0172 −0.0000 | 1.39 | 6.774 | 12 |
| 50 | O 33 | 0.0101 0.0172 0.0000 | 1.93 | 9.302 | 13 |
| 51 | O 33 | 0.0000 0.0025 0.0198 | 11.87 | 58.178 | 13 |
| 52 | O 35 | 0.0101 −0.0172 −0.0000 | 6.42 | 33.744 | 14 |
| 53 | O 35 | 0.0101 0.0172 0.0000 | 4.66 | 22.339 | 13 |
| 54 | O 35 | 0.0000 0.0025 0.0198 | 5.09 | 25.211 | 13 |
| 55 | O 37 | 0.0101 −0.0172 −0.0000 | 2.00 | 10.779 | 12 |
| 56 | O 37 | 0.0101 0.0172 0.0000 | 6.26 | 31.045 | 11 |
| 57 | O 37 | 0.0000 0.0025 0.0198 | 4.36 | 20.963 | 13 |
| 58 | O 39 | 0.0101 −0.0172 −0.0000 | 5.86 | 27.699 | 15 |
| 59 | O 39 | 0.0101 0.0172 0.0000 | 2.09 | 11.808 | 10 |
| 60 | O 39 | 0.0000 0.0025 0.0198 | 2.39 | 12.485 | 11 |
| 61 | O 41 | 0.0101 −0.0172 −0.0000 | 4.62 | 24.714 | 13 |
| 62 | O 41 | 0.0101 0.0172 0.0000 | 2.91 | 13.759 | 13 |
| 63 | O 41 | 0.0000 0.0025 0.0198 | 2.75 | 14.299 | 12 |
| 64 | O 43 | 0.0101 −0.0172 −0.0000 | 6.38 | 30.692 | 11 |
| 65 | O 43 | 0.0101 0.0172 0.0000 | 4.34 | 21.871 | 13 |
| 66 | O 43 | 0.0000 0.0025 0.0198 | 3.51 | 16.679 | 13 |
| 67 | O 45 | 0.0101 −0.0172 −0.0000 | 7.68 | 38.413 | 13 |
| 68 | O 45 | 0.0101 0.0172 0.0000 | 4.96 | 26.506 | 13 |
| 69 | O 45 | 0.0000 0.0025 0.0198 | 4.76 | 24.093 | 13 |
| 70 | O 47 | 0.0101 −0.0172 −0.0000 | 6.88 | 34.739 | 13 |
| 71 | O 47 | 0.0101 0.0172 0.0000 | 5.52 | 25.971 | 13 |
| 72 | O 47 | 0.0000 0.0025 0.0198 | 4.98 | 24.186 | 14 |
| 73 | Mg 49 | 0.0101 −0.0172 −0.0000 | 2.28 | 11.825 | 11 |
| 74 | Mg 49 | 0.0101 0.0172 0.0000 | 2.94 | 14.700 | 13 |
| 75 | Mg 49 | 0.0000 0.0025 0.0198 | 2.31 | 11.404 | 13 |
| 76 | Mg 51 | 0.0101 −0.0172 −0.0000 | 2.37 | 11.778 | 13 |
| 77 | Mg 51 | 0.0101 0.0172 0.0000 | 2.67 | 13.509 | 13 |
| 78 | Mg 51 | 0.0000 0.0025 0.0198 | 2.32 | 11.802 | 10 |
| 79 | Mg 53 | 0.0101 −0.0172 −0.0000 | 2.71 | 13.583 | 13 |
| 80 | Mg 53 | 0.0101 0.0172 0.0000 | 2.35 | 11.724 | 13 |
| 81 | Mg 53 | 0.0000 0.0025 0.0198 | 2.30 | 11.621 | 12 |
| 82 | Mg 55 | 0.0101 −0.0172 −0.0000 | 2.95 | 14.566 | 13 |
| 83 | Mg 55 | 0.0101 0.0172 0.0000 | 2.27 | 11.818 | 12 |
| 84 | Mg 55 | 0.0000 0.0025 0.0198 | 2.21 | 11.496 | 13 |
| 85 | P 57 | 0.0101 −0.0172 −0.0000 | 13.06 | 65.417 | 13 |
| 86 | P 57 | 0.0101 0.0172 0.0000 | 14.34 | 71.791 | 9 |
| 87 | P 57 | 0.0000 0.0025 0.0198 | 12.03 | 58.995 | 13 |
| 88 | P 59 | 0.0101 −0.0172 −0.0000 | 10.99 | 55.735 | 12 |
| 89 | P 59 | 0.0101 0.0172 0.0000 | 11.41 | 57.475 | 13 |
| 90 | P 59 | 0.0000 0.0025 0.0198 | 17.10 | 85.190 | 13 |
| 91 | P 61 | 0.0101 −0.0172 −0.0000 | 10.50 | 52.022 | 13 |
| 92 | P 61 | 0.0101 0.0172 0.0000 | 10.72 | 53.558 | 15 |
| 93 | P 61 | 0.0000 0.0025 0.0198 | 15.34 | 77.374 | 13 |
| 94 | P 63 | 0.0101 −0.0172 −0.0000 | 14.33 | 71.789 | 10 |
| 95 | P 63 | 0.0101 0.0172 0.0000 | 13.11 | 65.599 | 13 |
| 96 | P 63 | 0.0000 0.0025 0.0198 | 11.54 | 59.101 | 14 |
| 97 | P 65 | 0.0101 −0.0172 −0.0000 | 11.35 | 56.642 | 10 |
| 98 | P 65 | 0.0101 0.0172 0.0000 | 10.99 | 55.438 | 13 |
| 99 | P 65 | 0.0000 0.0025 0.0198 | 16.66 | 83.047 | 11 |
| 100 | P 67 | 0.0101 −0.0172 −0.0000 | 10.92 | 54.647 | 13 |
| 101 | P 67 | 0.0101 0.0172 0.0000 | 10.72 | 52.815 | 10 |
| 102 | P 67 | 0.0000 0.0025 0.0198 | 15.56 | 76.737 | 12 |
| 103 | Sb 69 | 0.0101 −0.0172 −0.0000 | 7.93 | 40.230 | 13 |
| 104 | Sb 69 | 0.0101 0.0172 0.0000 | 7.87 | 39.361 | 12 |
| 105 | Sb 69 | 0.0000 0.0025 0.0198 | 7.81 | 39.430 | 11 |
| 106 | Sb 71 | 0.0101 −0.0172 −0.0000 | 7.54 | 38.079 | 12 |
| 107 | Sb 71 | 0.0101 0.0172 0.0000 | 8.03 | 39.580 | 13 |
| 108 | Sb 71 | 0.0000 0.0025 0.0198 | 8.04 | 39.317 | 12 |
| 109 | O 1 | −0.0101 0.0172 0.0000 | 2.69 | 12.141 | 13 |
| 110 | O 1 | −0.0101 −0.0172 −0.0000 | 7.71 | 38.872 | 12 |
| 111 | O 1 | −0.0000 −0.0025 −0.0198 | 2.63 | 14.731 | 13 |
| 112 | O 3 | −0.0101 0.0172 0.0000 | 1.83 | 9.087 | 10 |
| 113 | O 3 | −0.0101 −0.0172 −0.0000 | 1.34 | 6.755 | 11 |
| 114 | O 3 | −0.0000 −0.0025 −0.0198 | 11.69 | 58.697 | 13 |
| 115 | O 5 | −0.0101 0.0172 0.0000 | 4.42 | 21.967 | 13 |
| 116 | O 5 | −0.0101 −0.0172 −0.0000 | 6.40 | 33.467 | 12 |
| 117 | O 5 | −0.0000 −0.0025 −0.0198 | 3.28 | 16.707 | 12 |
| 118 | O 7 | −0.0101 0.0172 0.0000 | 2.17 | 12.204 | 12 |
| 119 | O 7 | −0.0101 −0.0172 −0.0000 | 6.98 | 34.610 | 14 |
| 120 | O 7 | −0.0000 −0.0025 −0.0198 | 3.26 | 15.055 | 12 |
| 121 | O 9 | −0.0101 0.0172 0.0000 | 1.19 | 6.546 | 13 |
| 122 | O 9 | −0.0101 −0.0172 −0.0000 | 1.74 | 8.755 | 12 |
| 123 | O 9 | −0.0000 −0.0025 −0.0198 | 13.12 | 65.797 | 10 |
| 124 | O 11 | −0.0101 0.0172 0.0000 | 6.07 | 30.502 | 12 |
| 125 | O 11 | −0.0101 −0.0172 −0.0000 | 2.42 | 11.342 | 12 |
| 126 | O 11 | −0.0000 −0.0025 −0.0198 | 4.28 | 20.708 | 13 |
| 127 | O 13 | −0.0101 0.0172 0.0000 | 4.29 | 22.271 | 13 |
| 128 | O 13 | −0.0101 −0.0172 −0.0000 | 6.50 | 31.000 | 12 |
| 129 | O 13 | −0.0000 −0.0025 −0.0198 | 5.04 | 25.338 | 14 |
| 130 | O 15 | −0.0101 0.0172 0.0000 | 4.81 | 25.371 | 15 |
| 131 | O 15 | −0.0101 −0.0172 −0.0000 | 2.93 | 13.793 | 13 |
| 132 | O 15 | −0.0000 −0.0025 −0.0198 | 2.92 | 15.306 | 12 |
| 133 | O 17 | −0.0101 0.0172 0.0000 | 5.59 | 28.237 | 13 |
| 134 | O 17 | −0.0101 −0.0172 −0.0000 | 1.99 | 11.643 | 12 |
| 135 | O 17 | −0.0000 −0.0025 −0.0198 | 2.60 | 12.782 | 14 |
| 136 | O 19 | −0.0101 0.0172 0.0000 | 6.24 | 30.083 | 12 |
| 137 | O 19 | −0.0101 −0.0172 −0.0000 | 1.86 | 10.687 | 12 |
| 138 | O 19 | −0.0000 −0.0025 −0.0198 | 3.41 | 18.327 | 13 |
| 139 | O 21 | −0.0101 0.0172 0.0000 | 7.32 | 37.011 | 14 |
| 140 | O 21 | −0.0101 −0.0172 −0.0000 | 5.83 | 27.085 | 11 |
| 141 | O 21 | −0.0000 −0.0025 −0.0198 | 3.34 | 17.376 | 9 |
| 142 | O 23 | −0.0101 0.0172 0.0000 | 8.25 | 41.385 | 10 |
| 143 | O 23 | −0.0101 −0.0172 −0.0000 | 5.14 | 27.373 | 13 |
| 144 | O 23 | −0.0000 −0.0025 −0.0198 | 3.58 | 17.263 | 12 |
| 145 | O 25 | −0.0101 0.0172 0.0000 | 2.92 | 13.046 | 14 |
| 146 | O 25 | −0.0101 −0.0172 −0.0000 | 7.89 | 39.719 | 14 |
| 147 | O 25 | −0.0000 −0.0025 −0.0198 | 2.66 | 12.748 | 13 |
| 148 | O 27 | −0.0101 0.0172 0.0000 | 2.20 | 9.692 | 10 |
| 149 | O 27 | −0.0101 −0.0172 −0.0000 | 1.42 | 6.287 | 14 |
| 150 | O 27 | −0.0000 −0.0025 −0.0198 | 11.87 | 57.429 | 13 |
| 151 | O 29 | −0.0101 0.0172 0.0000 | 1.86 | 10.745 | 15 |
| 152 | O 29 | −0.0101 −0.0172 −0.0000 | 6.25 | 30.157 | 13 |
| 153 | O 29 | −0.0000 −0.0025 −0.0198 | 3.72 | 17.796 | 11 |
| 154 | O 31 | −0.0101 0.0172 0.0000 | 2.15 | 12.952 | 13 |
| 155 | O 31 | −0.0101 −0.0172 −0.0000 | 7.49 | 37.146 | 13 |
| 156 | O 31 | −0.0000 −0.0025 −0.0198 | 2.32 | 12.207 | 13 |
| 157 | O 33 | −0.0101 0.0172 0.0000 | 1.28 | 6.548 | 13 |
| 158 | O 33 | −0.0101 −0.0172 −0.0000 | 1.80 | 9.352 | 13 |
| 159 | O 33 | −0.0000 −0.0025 −0.0198 | 12.55 | 63.837 | 13 |
| 160 | O 35 | −0.0101 0.0172 0.0000 | 6.53 | 30.984 | 13 |
| 161 | O 35 | −0.0101 −0.0172 −0.0000 | 4.26 | 22.240 | 13 |
| 162 | O 35 | −0.0000 −0.0025 −0.0198 | 5.21 | 26.007 | 12 |
| 163 | O 37 | −0.0101 0.0172 0.0000 | 2.40 | 11.300 | 13 |
| 164 | O 37 | −0.0101 −0.0172 −0.0000 | 6.08 | 30.670 | 10 |
| 165 | O 37 | −0.0000 −0.0025 −0.0198 | 3.85 | 20.055 | 12 |
| 166 | O 39 | −0.0101 0.0172 0.0000 | 5.24 | 27.809 | 11 |
| 167 | O 39 | −0.0101 −0.0172 −0.0000 | 2.67 | 11.989 | 13 |
| 168 | O 39 | −0.0000 −0.0025 −0.0198 | 2.61 | 12.561 | 13 |
| 169 | O 41 | −0.0101 0.0172 0.0000 | 5.21 | 24.365 | 11 |
| 170 | O 41 | −0.0101 −0.0172 −0.0000 | 2.57 | 13.708 | 11 |
| 171 | O 41 | −0.0000 −0.0025 −0.0198 | 2.92 | 14.129 | 13 |
| 172 | O 43 | −0.0101 0.0172 0.0000 | 6.44 | 33.392 | 13 |
| 173 | O 43 | −0.0101 −0.0172 −0.0000 | 4.44 | 22.009 | 12 |
| 174 | O 43 | −0.0000 −0.0025 −0.0198 | 3.19 | 16.930 | 12 |
| 175 | O 45 | −0.0101 0.0172 0.0000 | 7.08 | 35.470 | 12 |
| 176 | O 45 | −0.0101 −0.0172 −0.0000 | 5.53 | 25.976 | 13 |
| 177 | O 45 | −0.0000 −0.0025 −0.0198 | 4.88 | 24.211 | 12 |
| 178 | O 47 | −0.0101 0.0172 0.0000 | 7.59 | 37.644 | 13 |
| 179 | O 47 | −0.0101 −0.0172 −0.0000 | 4.97 | 26.460 | 11 |
| 180 | O 47 | −0.0000 −0.0025 −0.0198 | 4.66 | 24.046 | 12 |
| 181 | Mg 49 | −0.0101 0.0172 0.0000 | 2.43 | 11.817 | 10 |
| 182 | Mg 49 | −0.0101 −0.0172 −0.0000 | 2.81 | 14.072 | 14 |
| 183 | Mg 49 | −0.0000 −0.0025 −0.0198 | 2.34 | 11.914 | 14 |
| 184 | Mg 51 | −0.0101 0.0172 0.0000 | 2.33 | 11.761 | 13 |
| 185 | Mg 51 | −0.0101 −0.0172 −0.0000 | 2.85 | 14.173 | 12 |
| 186 | Mg 51 | −0.0000 −0.0025 −0.0198 | 2.47 | 12.163 | 11 |
| 187 | Mg 53 | −0.0101 0.0172 0.0000 | 2.84 | 14.221 | 13 |
| 188 | Mg 53 | −0.0101 −0.0172 −0.0000 | 2.33 | 11.694 | 13 |
| 189 | Mg 53 | −0.0000 −0.0025 −0.0198 | 2.32 | 11.488 | 11 |
| 190 | Mg 55 | −0.0101 0.0172 0.0000 | 2.75 | 13.947 | 12 |
| 191 | Mg 55 | −0.0101 −0.0172 −0.0000 | 2.44 | 11.779 | 13 |
| 192 | Mg 55 | −0.0000 −0.0025 −0.0198 | 2.29 | 11.064 | 13 |
| 193 | P 57 | −0.0101 0.0172 0.0000 | 13.12 | 65.456 | 13 |
| 194 | P 57 | −0.0101 −0.0172 −0.0000 | 14.36 | 71.840 | 13 |
| 195 | P 57 | −0.0000 −0.0025 −0.0198 | 11.58 | 58.989 | 12 |
| 196 | P 59 | −0.0101 0.0172 0.0000 | 10.51 | 51.795 | 13 |
| 197 | P 59 | −0.0101 −0.0172 −0.0000 | 11.03 | 54.784 | 13 |
| 198 | P 59 | −0.0000 −0.0025 −0.0198 | 15.49 | 77.899 | 14 |
| 199 | P 61 | −0.0101 0.0172 0.0000 | 11.03 | 55.735 | 13 |
| 200 | P 61 | −0.0101 −0.0172 −0.0000 | 11.18 | 55.981 | 12 |
| 201 | P 61 | −0.0000 −0.0025 −0.0198 | 17.04 | 84.595 | 12 |
| 202 | P 63 | −0.0101 0.0172 0.0000 | 14.40 | 71.872 | 11 |
| 203 | P 63 | −0.0101 −0.0172 −0.0000 | 13.13 | 65.622 | 11 |
| 204 | P 63 | −0.0000 −0.0025 −0.0198 | 12.12 | 59.183 | 10 |
| 205 | P 65 | −0.0101 0.0172 0.0000 | 10.84 | 54.350 | 13 |
| 206 | P 65 | −0.0101 −0.0172 −0.0000 | 10.46 | 51.858 | 12 |
| 207 | P 65 | −0.0000 −0.0025 −0.0198 | 15.30 | 76.852 | 14 |
| 208 | P 67 | −0.0101 0.0172 0.0000 | 11.40 | 57.061 | 13 |
| 209 | P 67 | −0.0101 −0.0172 −0.0000 | 11.16 | 56.640 | 13 |
| 210 | P 67 | −0.0000 −0.0025 −0.0198 | 16.35 | 82.943 | 12 |
| 211 | Sb 69 | −0.0101 0.0172 0.0000 | 8.18 | 40.278 | 13 |
| 212 | Sb 69 | −0.0101 −0.0172 −0.0000 | 7.88 | 39.372 | 12 |
| 213 | Sb 69 | −0.0000 −0.0025 −0.0198 | 7.94 | 39.320 | 13 |
| 214 | Sb 71 | −0.0101 0.0172 0.0000 | 7.70 | 38.075 | 13 |
| 215 | Sb 71 | −0.0101 −0.0172 −0.0000 | 7.80 | 39.498 | 12 |
| 216 | Sb 71 | −0.0000 −0.0025 −0.0198 | 7.69 | 39.271 | 10 |

## The run that the report quotes

```
DAV:   7    -0.692395650152E+03   -0.13784E-03   -0.66102E-03  1112   0.553E-01    0.136E-01
DAV:   8    -0.692395337285E+03    0.31287E-03   -0.16086E-03  1064   0.307E-01    0.750E-02
DAV:   9    -0.692395418315E+03   -0.81030E-04   -0.11742E-03  1072   0.161E-01    0.626E-02
DAV:  10    -0.692395385039E+03    0.33276E-04   -0.30168E-04  1040   0.142E-01    0.112E-02
DAV:  11    -0.692395402347E+03   -0.17308E-04   -0.76136E-05   992   0.441E-02    0.981E-03
DAV:  12    -0.692395424937E+03   -0.22590E-04   -0.11955E-05   616   0.391E-02    0.129E-02
DAV:  13    -0.692395423683E+03    0.12543E-05   -0.77487E-06   632   0.200E-02
   1 F= -.69239542E+03 E0= -.69239542E+03  d E =-.348347E-23
```

```
  FREE ENERGIE OF THE ION-ELECTRON SYSTEM (eV)
  ---------------------------------------------------
  free  energy   TOTEN  =      -692.39542368 eV

  energy  without entropy=     -692.39542368  energy(sigma->0) =     -692.39542368
 POSITION                                       TOTAL-FORCE (eV/Angst)
 -----------------------------------------------------------------------------------
      5.40938     -6.36179      7.03662        -0.084363     -0.116228      0.162418
      5.41533      1.96857      7.04108         0.005772     -0.007823     -0.003181
      6.99246     -0.89393      2.88515        -0.003975      0.001108     -0.026008
      2.09592     -0.89395      2.88287        -0.001047     -0.001163     -0.024961
      3.91673      4.08736     11.79644        -0.008289     -0.004954     -0.000494
      3.91078     -4.24300     11.79198        -0.008785     -0.009987     -0.003963
      6.18673     -1.83721      5.04155        -0.020622      0.004978      0.012540
      6.19268      6.49315      5.04601        -0.014406      0.005388      0.010230
      9.39123      1.03419      9.15486        -0.035741      0.122003      1.069548
      4.49469      1.03417      9.15258        -0.007302      0.001041      0.023889
      2.14634      1.82564      1.60875         0.007115      0.004763      0.004878
      7.04287      1.82566      1.61104         0.010769      0.002223      0.001502
      2.86853      1.68183     11.80752        -0.002001      0.006791     -0.008053
      7.76507      1.68185     11.80981         0.007517      0.001752     -0.022104
      3.11204      0.92679      7.06831         0.007561      0.009157     -0.000547
      8.00857      0.92681      7.07059         0.168151      0.012211      0.166585
      6.01111     -4.94057      4.76624        -0.018554     -0.008403      0.002714
      6.01706      3.38979      4.77070        -0.022303     -0.008931      0.001956
      4.56454      1.04078      1.63606        -0.003998     -0.014549     -0.014602
      4.55859     -7.28959      1.63160        -0.006170     -0.016331     -0.018307
      1.54567      0.64712      4.78628         0.018005      0.013627     -0.018848
      6.44220      0.64714      4.78857         0.007019      0.016949     -0.012778
      5.13945     -0.51087      7.26114        -0.012554     -0.014477      0.011729
      5.14540      7.81949      7.26560        -0.078792      0.162367      0.159203
      7.89139     -2.25140      7.29100         0.009186     -0.017642      0.013724
      2.99486     -2.25142      7.28872         0.021901     -0.007220      0.009092
      4.55081      3.78568      2.80737         0.022717     -0.004350      0.000061
      4.54486     -4.54468      2.80291         0.023740     -0.002807     -0.001937
      7.03623     -0.88167     10.44086         0.011980      0.025966     -0.001518
      2.13970     -0.88169     10.43857        -0.013071      0.022373      0.002913
      3.69172      2.40054      4.74191        -0.022642      0.012017     -0.009499
      8.58825      2.40056      4.74419        -0.023326      0.021654     -0.017143
      2.21041      4.69782      9.24118        -0.005012      0.000200      0.014112
      7.10695      4.69785      9.24347        -0.001036     -0.000310      0.015313
      5.29355     -1.51482      0.26418         0.005455     -0.014019      0.000440
      5.29950      6.81555      0.26864        -0.003770     -0.008104     -0.007900
      4.62581      6.66876     10.46833         0.000811      0.011579     -0.015660
      4.61985     -1.66160     10.46387         0.006581     -0.006376     -0.004302
      5.56967     -3.24947      7.29795        -0.003351      0.018612      0.006968
      5.57562      5.08089      7.30241         0.004934      0.010201      0.007820
      8.48179     -0.81714      4.91163        -0.002761     -0.020523     -0.002645
      3.58526     -0.81716      4.90935         0.010362     -0.016435      0.007451
      6.33695     -3.92447      0.28130        -0.003273      0.009929     -0.013932
      6.34290      4.40590      0.28575        -0.009169      0.012927     -0.014470
      3.97975      4.86111      4.98241         0.011751      0.008973     -0.002401
      3.97380     -3.46926      4.97795         0.011344      0.016293      0.000433
      2.71150      3.60548      7.06804        -0.003761     -0.005604     -0.000620
      7.60803      3.60550      7.07032        -0.009480      0.001669      0.005911
      3.06858      5.52160     10.74937        -0.002625     -0.012059     -0.002817
      3.06262     -2.80876     10.74492         0.002560     -0.003921     -0.004603
      8.59659      0.26529     10.72858        -0.024904     -0.024771      0.073783
      3.70005      0.26527     10.72630         0.009180      0.003992     -0.000156
      6.12965     -0.10332      1.35250        -0.001690     -0.002907      0.012483
      1.23312     -0.10334      1.35022         0.006360      0.000867      0.016123
      5.47840     -5.35647      1.32199         0.002674      0.006575      0.013319
      5.48435      2.97389      1.32645        -0.000683      0.003246      0.011726
      3.36359      1.42719      0.77392         0.003252      0.002653     -0.000277
      8.26013      1.42721      0.77621         0.003115      0.011158      0.012278
      9.43757      0.86651      7.70262         0.038342     -0.193127     -1.708012
      4.54099      0.86404      7.68049         0.000749      0.003168     -0.040144
      7.03249     -0.73027      4.35926         0.022091      0.005844      0.038965
      2.13596     -0.73029      4.35698        -0.005730      0.012826      0.037317
      5.83387     -1.26375     11.30223        -0.010935     -0.003638      0.023678
      5.83983      7.06661     11.30669         0.019000     -0.016777      0.031215
      7.03459     -3.46583      7.76641        -0.000736      0.003244     -0.038835
      7.04055      4.86454      7.77087        -0.013549      0.002886     -0.040486
      4.55516      3.60905      4.28153         0.002311     -0.002591      0.012123
      4.54921     -4.72132      4.27707        -0.003691     -0.018803      0.016660
      2.11872      2.15102      5.90563        -0.039967     -0.026502      0.029886
      7.01525      2.15104      5.90791         0.053745     -0.036801      0.033964
      4.57659      6.31878      6.14134        -0.001333      0.060302      0.019462
      4.57064     -2.01158      6.13688        -0.000653     -0.005383     -0.013212
 -----------------------------------------------------------------------------------
    total drift:                                0.000564      0.004139     -0.009851
```

## Frequencies at the wave vectors that the supercell holds, in THz

(0.500, 0.500, 0.000): 2.34 2.45 2.91 2.96 3.13 3.15 3.58 3.65 4.19 4.39 4.54 4.69 4.77 4.91 4.98 5.14 5.27 5.54 5.61 5.80 6.30 6.37 6.43 6.75 6.79 6.87 7.09 7.36 7.39 7.48 8.03 8.08 8.25 8.27 8.51 8.59 8.74 8.81 9.19 9.24 9.99 10.19 10.38 10.52 11.07 11.17 11.33 11.48 11.73 11.96 11.99 12.29 12.46 12.64 12.88 12.93 12.97 13.12 13.35 13.47 13.52 13.59 13.95 14.06 15.71 15.72 16.39 16.40 16.50 16.54 17.36 17.41 18.11 18.21 18.33 18.39 19.15 19.28 19.38 19.52 19.84 20.09 20.52 20.53 28.26 28.29 29.43 29.71 29.76 29.77 29.90 30.00 30.48 30.62 30.87 31.10 31.67 31.74 32.06 32.08 33.88 34.00 35.10 35.15 36.81 36.95 36.99 37.15

Further known sources of error: the phonons' missing dipole–dipole term.
